# The study of a defect in HSE06 for S6: K2Tl2Ag2Sn9Au3Cl27

Its self-consistent runs, the preliminary ones and those for corrections included. Energies and band edges depend on the program, functional, cutoff and k-points. A gap that is reported also takes in k-points off these meshes. Identical rows are listed once. VASP's pressures are less well converged than its energies
| Program | Functional | Cutoff (eV) | Cell | Å³/atom | k-points | Energy (eV) | Band edges on its mesh (eV) | Pressure (GPa) | Largest force (eV/Å) |
| --- | --- | --- | --- | --- | --- | --- | --- | --- | --- |
| Our DFT code | r2scan+rvv10 | 500 | K2Tl2Ag2Au3Sn9Cl27 | 28.927 | 7 | −164297.02810 | 3.6815 6.0158 | −0.018 | 0.0423 |
| Our DFT code | r2scan+rvv10 | 500 | K2Tl2Ag2Au3Sn9Cl27 | 28.993 | 7 | −164297.03400 | 3.6487 5.9998 | −0.000 | 0.0006 |
| Our DFT code | r2scan+rvv10 | 500 | K2Tl2Ag2Au3Sn9Cl27 | 28.993 | 19 | −164297.03403 | 3.6331 5.9818 | −0.000 | 0.0007 |
| Our DFT code | r2scan (the frozen core as stored) | 500 | K2Tl2Ag2Au3Sn9Cl27 | 28.993 | 7 | −164353.17119 | 3.6580 6.0182 | 0.762 | 0.0481 |
| Our DFT code | r2scan (the frozen core as stored) | 500 | K2Tl2Ag2Au3Sn9Cl27 | 28.993 | 19 | −164353.17122 | 3.6426 6.0008 | 0.762 | 0.0480 |
| Our DFT code | r2scan (the frozen core as stored) | 500 | K2Tl2Ag2Au3Sn9Cl27 | 28.993 | 19 | −164353.17122 | 3.6426 6.0008 |  |  |
| Our DFT code | hse06 (the frozen core as stored) | 500 | K2Tl2Ag2Au3Sn9Cl27 | 28.993 | 3 | −164079.54930 | 3.3445 6.3383 |  |  |
| Our DFT code | r2scan (the frozen core as stored) | 500 | K2Tl2Ag2Au3Sn9Cl27 | 28.993 | 10 | −164353.17111 | 3.6595 6.0068 | 0.762 | 0.0480 |
| VASP | r2scan | 330 | K2Tl2Ag2Au3Sn9Cl27 | 28.993 | 10 | −747.83979 |  | 0.581 | 0.0668 |
| VASP | r2scan+rvv10 | 330 | K2Tl2Ag2Au3Sn9Cl27 | 28.993 | 10 | −735.46319 |  | −0.121 | 0.0380 |
| Our DFT code | r2scan | 500 | K2Tl2Ag2Au3Sn9Cl27 | 28.993 | 7 | −164353.23404 | 3.6626 6.0240 | 0.772 | 0.0457 |
| Our DFT code | r2scan | 500 | K2Tl2Ag2Au3Sn9Cl27 | 28.993 | 19 | −164353.23407 | 3.6472 6.0066 | 0.772 | 0.0457 |
| Our DFT code | r2scan | 500 | K2Tl2Ag2Au3Sn9Cl27 | 28.993 | 7 | −164353.23404 | 3.6626 6.0240 |  |  |
| Our DFT code | r2scan | 500 | K2Tl2Ag2Au3Sn9Cl27 | 28.993 | 10 | −164353.23397 | 3.6640 6.0126 |  |  |

Its other runs
| Program | Run | Functional | Cutoff or basis | Atoms | k-mesh | Charge | Energy (eV) | Levels round the gap (eV) |
| --- | --- | --- | --- | --- | --- | --- | --- | --- |
| VASP | supercell | pbesol | 300 eV | 90 | one point |  | −318.22045 | 0.850 0.917 2.953 2.958 |
| VASP | supercell | pbesol | 300 eV | 90 | one point | +1 | −321.40994 | 0.878 0.941 2.870 2.937 |
| VASP | supercell | pbesol | 300 eV | 90 | one point | +1 | −321.29872 | 0.848 0.951 2.902 2.933 |
| VASP | supercell | pbesol | 300 eV | 90 | one point | -1 | −316.54364 | 0.976 1.845 2.890 3.046 |
| VASP | supercell | pbesol | 300 eV | 90 | one point | -1 | −316.54135 | 0.988 1.838 2.880 3.055 |
| VASP | supercell | pbesol | 300 eV | 90 | one point | -1 | −316.44199 | 0.990 1.919 2.888 2.978 |
| VASP | supercell | pbesol | 300 eV | 90 | one point | -1 | −316.41583 | 0.972 2.022 2.889 2.972 |
| VASP | supercell | pbesol | 300 eV | 90 | one point | -1 | −316.51419 | 1.018 1.984 2.864 2.935 |
| VASP | supercell | pbesol | 300 eV | 90 | one point |  | −318.68997 | 0.929 2.565 2.900 3.005; 0.874 0.943 2.678 2.903 |
| VASP | supercell | pbesol | 300 eV | 90 | one point |  | −318.72094 | 0.960 2.315 2.892 2.955; 0.913 0.990 2.438 2.900 |
| VASP | supercell | pbesol | 300 eV | 90 | one point |  | −318.69506 | 0.929 2.550 2.920 3.017; 0.874 0.943 2.666 2.923 |
| VASP | supercell | r2scan+rvv10 | 330 eV | 90 | one point |  | −1470.97407 | 1.265 1.294 3.725 3.751 |
| VASP | supercell | r2scan+rvv10 | 330 eV | 90 | one point | +1 | −1444.20138 | 1.294 1.355 3.662 3.732 |
| VASP | supercell | r2scan+rvv10 | 330 eV | 90 | one point | -1 | −1438.01467 | 1.405 2.572 3.636 3.744 |
| VASP | supercell | r2scan+rvv10 | 330 eV | 90 | one point |  | −1440.91761 | 1.307 2.873 3.656 3.755; 1.264 1.372 3.200 3.683 |
| VASP | supercell distorted for a carrier | pbesol | 300 eV | 90 | one point | +1 | −321.07570 | 0.889 0.954 2.241 2.964 |
| VASP | supercell distorted for a carrier | pbesol | 300 eV | 90 | one point | +1 | −321.08830 | 0.896 0.956 2.245 2.973 |
| VASP | supercell distorted for a carrier | pbesol | 300 eV | 90 | one point | +1 | −321.08864 | 0.896 0.959 2.245 2.973 |
| VASP | supercell distorted for a carrier | pbesol | 300 eV | 90 | one point | +1 | −320.88218 | 0.837 0.968 1.993 2.946 |
| VASP | supercell distorted for a carrier | pbesol | 300 eV | 90 | one point | +1 | −321.10086 | 0.890 0.955 2.270 2.967 |
| VASP | supercell distorted for a carrier | r2scan+rvv10 | 330 eV | 90 | one point | +1 | −1443.50046 | 1.276 1.374 2.474 3.815 |
| VASP | supercell distorted for a carrier | r2scan+rvv10 | 330 eV | 90 | one point | +1 | −1443.77948 | 1.284 1.374 2.844 3.770 |
| VASP | supercell | pbesol | 300 eV | 90 | one point | +1 | −321.41745 | 0.876 0.935 2.869 2.952 |
| VASP | supercell | pbesol | 300 eV | 90 | one point | +1 | −321.41754 | 0.882 0.943 2.872 2.941 |
| VASP | supercell | pbesol | 300 eV | 90 | one point |  | −318.24258 | 0.868 0.934 2.953 2.976 |
| VASP | supercell | hse06 | 330 eV | 90 | one point | +1 | −362.94661 | 0.990 1.049 3.912 3.995 |
| VASP | supercell | hse06 | 330 eV | 90 | one point |  | −359.11156 | 0.962 0.980 3.993 4.016 |
| VASP | supercell | hse06 | 330 eV | 90 | one point | -1 | −356.32987 | 1.062 2.490 3.884 4.004 |
